# A pull to the peak of the stress for S1: ZrBClO3

Its self-consistent runs. A gap that is reported also takes in k-points off these meshes
| Program | Functional | Cutoff (eV) | Cell | Å³/atom | k-points | Energy (eV) | Band edges on its mesh (eV) | Pressure (GPa) | Largest force (eV/Å) |
| --- | --- | --- | --- | --- | --- | --- | --- | --- | --- |
| Our DFT code | r2scan+rvv10 | 500 | Zr4B4O12Cl4 | 14.959 | 18 | −28589.41044 | 3.8413 8.1006 | 0.015 | 0.0011 |
| Our DFT code | r2scan+rvv10 | 500 | Zr4B4O12Cl4 | 15.148 | 18 | −28589.39646 | 3.6728 7.9520 | −1.198 | 0.0014 |
| Our DFT code | r2scan+rvv10 | 500 | Zr4B4O12Cl4 | 15.057 | 18 | −28589.40786 | 3.7657 8.0170 | 0.042 | 0.0011 |
| Our DFT code | r2scan+rvv10 | 500 | Zr4B4O12Cl4 | 14.959 | 18 | −28589.40764 | 3.8418 8.0986 | 0.090 | 0.0017 |
| Our DFT code | r2scan+rvv10 | 500 | Zr4B4O12Cl4 | 15.077 | 18 | −28589.41632 | 3.7409 8.0035 | −0.388 | 0.0015 |
| Our DFT code | r2scan+rvv10 | 500 | Zr4B4O12Cl4 | 15.075 | 18 | −28589.41633 | 3.7426 8.0052 | −0.370 | 0.0017 |
| Our DFT code | r2scan+rvv10 | 500 | Zr4B4O12Cl4 | 15.618 | 18 | −28589.24418 | 3.4019 7.5520 | −1.465 | 0.0006 |
| Our DFT code | r2scan+rvv10 | 500 | Zr4B4O12Cl4 | 15.644 | 18 | −28589.24911 | 3.3807 7.5312 | −1.213 | 0.0013 |
| Our DFT code | r2scan+rvv10 | 500 | Zr4B4O12Cl4 | 15.656 | 18 | −28589.24929 | 3.3700 7.5215 | −1.255 | 0.0015 |
| Our DFT code | r2scan+rvv10 | 500 | Zr4B4O12Cl4 | 15.660 | 18 | −28589.24933 | 3.3660 7.5180 | −1.272 | 0.0007 |
| Our DFT code | r2scan+rvv10 | 500 | Zr4B4O12Cl4 | 16.440 | 18 | −28588.74441 | 3.0480 6.8749 | −2.978 | 0.0119 |
| Our DFT code | r2scan+rvv10 | 500 | Zr4B4O12Cl4 | 16.326 | 18 | −28588.75223 | 3.1516 6.9612 | −2.369 | 0.0014 |
| Our DFT code | r2scan+rvv10 | 500 | Zr4B4O12Cl4 | 16.337 | 18 | −28588.75285 | 3.1432 6.9513 | −2.413 | 0.0088 |
| Our DFT code | r2scan+rvv10 | 500 | Zr4B4O12Cl4 | 17.002 | 18 | −28588.06337 | 2.8963 6.5513 | −3.298 | 0.0046 |
| Our DFT code | r2scan+rvv10 | 500 | Zr4B4O12Cl4 | 16.873 | 18 | −28588.07684 | 3.0098 6.6267 | −2.685 | 0.0033 |
| Our DFT code | r2scan+rvv10 | 500 | Zr4B4O12Cl4 | 16.846 | 18 | −28588.07808 | 3.0351 6.6409 | −2.576 | 0.0088 |
| Our DFT code | r2scan+rvv10 | 500 | Zr4B4O12Cl4 | 17.332 | 18 | −28587.36774 | 2.8562 6.2969 | −3.261 | 0.0059 |
| Our DFT code | r2scan+rvv10 | 500 | Zr4B4O12Cl4 | 17.258 | 18 | −28587.36183 | 2.9195 6.3305 | −2.974 | 0.0098 |
| Our DFT code | r2scan+rvv10 | 500 | Zr4B4O12Cl4 | 17.651 | 18 | −28586.51651 | 2.7508 6.0304 | −3.917 | 0.0097 |
| Our DFT code | r2scan+rvv10 | 500 | Zr4B4O12Cl4 | 17.587 | 18 | −28586.50121 | 2.8038 6.0689 | −3.622 | 0.0025 |
| Our DFT code | r2scan+rvv10 | 500 | Zr4B4O12Cl4 | 17.584 | 18 | −28586.50071 | 2.8023 6.0733 | −3.581 | 0.0115 |
| Our DFT code | r2scan+rvv10 | 500 | Zr4B4O12Cl4 | 17.893 | 18 | −28585.51881 | 2.6450 5.9162 | −4.647 | 0.0043 |
| Our DFT code | r2scan+rvv10 | 500 | Zr4B4O12Cl4 | 17.798 | 18 | −28585.52934 | 2.6753 6.0195 | −4.114 | 0.0087 |
| Our DFT code | r2scan+rvv10 | 500 | Zr4B4O12Cl4 | 17.575 | 18 | −28585.59242 | 2.6793 6.2609 | −2.709 | 0.0081 |
| Our DFT code | r2scan+rvv10 | 500 | Zr4B4O12Cl4 | 17.406 | 18 | −28585.60396 | 2.7535 6.4467 | −1.835 | 0.0031 |
| Our DFT code | r2scan+rvv10 | 500 | Zr4B4O12Cl4 | 17.485 | 18 | −28585.62274 | 2.7109 6.3980 | −2.019 | 0.0025 |
| Our DFT code | r2scan+rvv10 | 500 | Zr4B4O12Cl4 | 18.015 | 18 | −28585.67303 | 2.3534 6.0641 | −3.496 | 0.0040 |
| Our DFT code | r2scan+rvv10 | 500 | Zr4B4O12Cl4 | 17.924 | 18 | −28585.67432 | 2.4177 6.1202 | −3.220 | 0.0091 |
| Our DFT code | r2scan+rvv10 | 500 | Zr4B4O12Cl4 | 17.926 | 18 | −28585.67290 | 2.4196 6.1264 | −3.272 | 0.0097 |
| Our DFT code | r2scan+rvv10 | 500 | Zr4B4O12Cl4 | 17.940 | 18 | −28585.67336 | 2.4178 6.1127 | −3.325 | 0.0053 |
| Our DFT code | r2scan+rvv10 | 500 | Zr4B4O12Cl4 | 17.423 | 18 | −28586.95027 | 2.8645 6.1933 | −3.221 | 0.0077 |
| Our DFT code | r2scan+rvv10 | 500 | Zr4B4O12Cl4 | 17.809 | 18 | −28586.03092 | 2.5344 6.1438 | −3.200 | 0.0058 |
| Our DFT code | r2scan+rvv10 | 500 | Zr4B4O12Cl4 | 17.827 | 18 | −28586.04505 | 2.5004 6.1519 | −3.155 | 0.0058 |
| Our DFT code | r2scan+rvv10 | 500 | Zr4B4O12Cl4 | 17.859 | 18 | −28586.07405 | 2.4220 6.1870 | −3.026 | 0.0049 |
| Our DFT code | r2scan+rvv10 | 500 | Zr4B4O12Cl4 | 17.824 | 18 | −28586.07443 | 2.3994 6.2654 | −2.928 | 0.0070 |
| Our DFT code | r2scan+rvv10 | 500 | Zr4B4O12Cl4 | 17.799 | 18 | −28586.07910 | 2.4379 6.2635 | −2.869 | 0.0071 |
| Our DFT code | r2scan+rvv10 | 500 | Zr4B4O12Cl4 | 17.790 | 18 | −28586.07854 | 2.4482 6.2734 | −2.875 | 0.0030 |
| Our DFT code | r2scan+rvv10 | 500 | Zr4B4O12Cl4 | 17.504 | 18 | −28586.72997 | 2.8359 6.1301 | −3.392 | 0.0089 |
| Our DFT code | r2scan+rvv10 | 500 | Zr4B4O12Cl4 | 17.730 | 18 | −28586.22931 | 2.5556 6.2052 | −2.940 | 0.0095 |
| Our DFT code | r2scan+rvv10 | 500 | Zr4B4O12Cl4 | 17.769 | 18 | −28586.23916 | 2.5094 6.1947 | −2.980 | 0.0073 |
| Our DFT code | r2scan+rvv10 | 500 | Zr4B4O12Cl4 | 17.879 | 18 | −28586.25735 | 2.3645 6.2016 | −3.052 | 0.0062 |
| Our DFT code | r2scan+rvv10 | 500 | Zr4B4O12Cl4 | 17.840 | 18 | −28586.26068 | 2.3852 6.2381 | −2.929 | 0.0078 |
| Our DFT code | r2scan+rvv10 | 500 | Zr4B4O12Cl4 | 17.737 | 18 | −28586.26287 | 2.4518 6.3337 | −2.722 | 0.0036 |
| Our DFT code | r2scan+rvv10 | 500 | Zr4B4O12Cl4 | 17.719 | 18 | −28586.26265 | 2.4673 6.3426 | −2.682 | 0.0081 |
